# A search for hops corrected by DFT for F1-1: K6CaPbSe4O12F2

Its self-consistent runs
| Program | Functional | Cutoff (eV) | Cell | Å³/atom | k-points | Energy (eV) | Pressure (GPa) | Largest force (eV/Å) |
| --- | --- | --- | --- | --- | --- | --- | --- | --- |
| VASP | r2scan+rvv10 (charge +1) | 600 | K24Ca4Pb4Se16O48F7 | 17.127 | 1 | −1180.09900 | −0.862 | 0.9619 |
| VASP | r2scan+rvv10 (charge +1) | 600 | K24Ca4Pb4Se16O48F7 | 17.127 | 1 | −1180.14798 | −0.639 | 0.0851 |
| VASP | r2scan+rvv10 (charge +1) | 600 | K24Ca4Pb4Se16O48F7 | 17.127 | 1 | −1180.07850 | −0.925 | 1.3010 |
| VASP | r2scan+rvv10 (charge +1) | 600 | K24Ca4Pb4Se16O48F7 | 17.127 | 1 | −1180.14769 | −0.708 | 0.3294 |
| VASP | r2scan+rvv10 (charge +1) | 600 | K24Ca4Pb4Se16O48F7 | 17.127 | 1 | −1180.07990 | −0.786 | 0.3526 |
| VASP | r2scan+rvv10 (charge +1) | 600 | K24Ca4Pb4Se16O48F7 | 17.127 | 1 | −1180.10292 | −0.637 | 0.0892 |
| VASP | r2scan+rvv10 (charge +1) | 600 | K24Ca4Pb4Se16O48F7 | 17.127 | 1 | −1180.08300 | −0.851 | 0.4836 |
| VASP | r2scan+rvv10 (charge +1) | 600 | K24Ca4Pb4Se16O48F7 | 17.127 | 1 | −1180.11211 | −0.647 | 0.1340 |
| VASP | r2scan+rvv10 (charge +1) | 600 | K24Ca4Pb4Se16O48F7 | 17.127 | 1 | −1177.40258 | −0.574 | 1.1557 |
| VASP | r2scan+rvv10 (charge +1) | 600 | K24Ca4Pb4Se16O48F7 | 17.127 | 1 | −1177.48513 | −0.376 | 0.1188 |
| VASP | r2scan+rvv10 (charge +1) | 600 | K24Ca4Pb4Se16O48F7 | 17.127 | 1 | −1177.49207 | −0.387 | 0.1212 |
| VASP | r2scan+rvv10 (charge +1) | 600 | K24Ca4Pb4Se16O48F7 | 17.127 | 1 | −1177.55845 | −0.667 | 2.2444 |
| VASP | r2scan+rvv10 (charge +1) | 600 | K24Ca4Pb4Se16O48F7 | 17.127 | 1 | −1177.69653 | −0.321 | 0.0821 |
| VASP | r2scan+rvv10 (charge +1) | 600 | K24Ca4Pb4Se16O48F7 | 17.127 | 1 | −1177.70813 | −0.350 | 0.1085 |
| VASP | r2scan+rvv10 (charge +1) | 600 | K24Ca4Pb4Se16O48F7 | 17.127 | 1 | −1177.17436 | −0.474 | 1.2478 |
| VASP | r2scan+rvv10 (charge +1) | 600 | K24Ca4Pb4Se16O48F7 | 17.127 | 1 | −1177.29234 | −0.239 | 0.2107 |
| VASP | r2scan+rvv10 (charge +1) | 600 | K24Ca4Pb4Se16O48F7 | 17.127 | 1 | −1177.30029 | −0.238 | 0.1989 |
| VASP | r2scan+rvv10 (charge +1) | 600 | K24Ca4Pb4Se16O48F7 | 17.127 | 1 | −1177.49571 | −0.645 | 1.1553 |
| VASP | r2scan+rvv10 (charge +1) | 600 | K24Ca4Pb4Se16O48F7 | 17.127 | 1 | −1177.60620 | −0.382 | 0.1654 |
| VASP | r2scan+rvv10 (charge +1) | 600 | K24Ca4Pb4Se16O48F7 | 17.127 | 1 | −1177.61906 | −0.404 | 0.1640 |
| VASP | r2scan+rvv10 (charge +1) | 600 | K24Ca4Pb4Se16O48F7 | 17.127 | 1 | −1177.14664 | −0.553 | 1.8028 |
| VASP | r2scan+rvv10 (charge +1) | 600 | K24Ca4Pb4Se16O48F7 | 17.127 | 1 | −1177.28707 | −0.297 | 0.6502 |
| VASP | r2scan+rvv10 (charge +1) | 600 | K24Ca4Pb4Se16O48F7 | 17.127 | 1 | −1177.30520 | −0.150 | 0.3436 |
| VASP | r2scan+rvv10 (charge +1) | 600 | K24Ca4Pb4Se16O48F7 | 17.127 | 1 | −1177.31144 | −0.158 | 0.3513 |
